# HSE06 under pressure for F2-1: Fe5Ni4O2F14

Its self-consistent runs, the preliminary ones and those for corrections included. Energies and band edges depend on the program, functional, cutoff and k-points. A gap that is reported also takes in k-points off these meshes
| Program | Functional | Cutoff (eV) | Cell | Å³/atom | k-points | Energy (eV) | Band edges on its mesh (eV) | Pressure (GPa) | Largest force (eV/Å) |
| --- | --- | --- | --- | --- | --- | --- | --- | --- | --- |
| Our DFT code | r2scan+rvv10 (spin) | 500 | Ni4Fe5O2F14 | 11.454 | 71 | −58277.23632 | 9.2904 9.8824 | −0.746 | 0.0007 |
| Our DFT code | r2scan+rvv10 (spin) | 500 | Ni4Fe5O2F14 | 11.569 | 71 | −58277.20796 | 9.1285 9.7140 | −1.868 | 0.0010 |
| Our DFT code | r2scan+rvv10 (spin) | 500 | Ni4Fe5O2F14 | 11.569 | 71 | −58277.21582 | 9.1228 9.7121 | −1.771 | 0.0008 |
| Our DFT code | r2scan+rvv10 (spin) | 500 | Ni4Fe5O2F14 | 11.569 | 71 | −58277.20231 | 9.1265 9.7089 | −1.891 | 0.0020 |
| Our DFT code | r2scan+rvv10 (spin) | 500 | Ni4Fe5O2F14 | 11.454 | 71 | −58277.22771 | 9.2936 9.8826 | −0.798 | 0.0002 |
| Our DFT code | r2scan+rvv10 (spin) | 500 | Ni4Fe5O2F14 | 11.454 | 71 | −58277.22787 | 9.3019 9.8825 | −0.808 | 0.0005 |
| Our DFT code | r2scan+rvv10 (spin) | 500 | Ni4Fe5O2F14 | 11.454 | 71 | −58277.22683 | 9.2823 9.8977 | −0.722 | 0.0008 |
| Our DFT code | r2scan+rvv10 (spin) | 500 | Ni4Fe5O2F14 | 11.227 | 71 | −58277.22090 | 9.6243 10.2234 | 1.507 | 0.0019 |
| Our DFT code | r2scan+rvv10 (spin) | 500 | Ni4Fe5O2F14 | 11.686 | 71 | −58277.17332 | 8.9591 9.5457 | −2.851 | 0.0017 |
| Our DFT code | hse06 (spin) | 500 | Ni4Fe5O2F14 | 11.454 | 10 | −58207.56412 | 7.7252 10.9773 |  |  |
| Our DFT code | r2scan+rvv10 (spin) | 500 | Ni4Fe5O2F14 | 11.227 | 71 | −58277.22090 | 9.6242 10.2234 |  |  |
| Our DFT code | r2scan+rvv10 (spin) | 500 | Ni4Fe5O2F14 | 11.454 | 71 | −58277.23632 | 9.2903 9.8823 |  |  |
| Our DFT code | r2scan+rvv10 (spin) | 500 | Ni4Fe5O2F14 | 11.686 | 71 | −58277.17332 | 8.9590 9.5458 |  |  |
| Our DFT code | hse06 (spin) | 500 | Ni4Fe5O2F14 | 11.227 | 10 | −58207.41123 | 8.0926 11.3370 |  |  |
| Our DFT code | hse06 (spin) | 500 | Ni4Fe5O2F14 | 11.454 | 10 | −58207.56634 | 7.7565 10.9830 |  |  |
| Our DFT code | hse06 (spin) | 500 | Ni4Fe5O2F14 | 11.686 | 10 | −58207.64287 | 7.4229 10.6327 |  |  |
